# Thermal expansion and heat capacity: Hg2Ge3Ru3Pb4F44, polymorph S97

The nominal charges in Hg2Ge3Ru3Pb4F44 are Hg +2, Ge +4, Ru +4, Pb +4 and F -1.

Thermal expansion and heat capacity of polymorph S97, from harmonic phonons in the learned potential
| At 300 K | Value | Error bar | The bar covers |
| --- | --- | --- | --- |
| Volume expansion, first order (10⁻⁶/K) | 70.4 | ±1.4 | supercell, mesh and strain |
| Grüneisen parameter, αBV/Cv | 0.58 | ±0.01 | supercell, mesh and strain |
| Cp (J/(K mol of atoms)) | 20.83 | ±0.15 | supercell, mesh and strain; the expansion's bar |
| Vibrational entropy (J/(K mol of atoms)) | 27.32 | ±0.21 | supercell, mesh and strain |
| Static bulk modulus (GPa) | 19.3 | ±0.2 | supercell, mesh and strain |
| Cp (J/(g K)) | 0.451 | ±0.003 | supercell, mesh and strain; the expansion's bar |
| Debye temperature of the hot limit, from the mean square frequency (K) | 668 | not calculated | nothing |

Linear expansion of S97 at 300 K, to first order (10⁻⁶/K)
| Run | Along a | Along b | Along c | Least principal value | Middle | Greatest |
| --- | --- | --- | --- | --- | --- | --- |
| Main | 45.7 | 36.3 | −6.8 | −30.5 | 34.3 | 66.6 |
| Repeated with other settings | 45.9 | 26.2 | 4.4 | −13.3 | 29.6 | 55.6 |

Against temperature
| T (K) | Volume expansion, first order (10⁻⁶/K) | Volume expansion, quasi-harmonic over volume (10⁻⁶/K) | Cp, first order (J/(g K)) | Bulk modulus, quasi-harmonic over volume (GPa) |
| --- | --- | --- | --- | --- |
| 100 | 51.2 | none | 0.243 | none |
| 200 | 65.1 | none | 0.380 | none |
| 300 | 70.4 | none | 0.451 | none |
| 400 | 72.9 | none | 0.489 | none |

Sources of the error bar on the first-order volume expansion of S97, added in quadrature
| Source | Arithmetic | Change (10⁻⁶/K) |
| --- | --- | --- |
| supercell, mesh and strain | 71.86 − 70.43 | 1.43 |

Limits and warnings
No bar covers anharmonicity beyond the quasi-harmonic level or the functional's error.
For S97 the route over volume gave too little to compare with, so the expansion's bar lacks the two theories' difference, which may be its largest part.
For these phonons DFT's structure of S97 was relaxed afresh in the learned potential, which changed it by 3.2% in volume and up to 0.61 Å in an atom's place. The phonons are those of the result, which can differ from the search's structure too.
With the force constants interpolated between the supercell's own wave vectors, S97 has imaginary modes down to 0.19i THz, which are left out of any sum that meets them. At q = (0, 1/5, 0) in the conventional cell's reciprocal axes, interpolation gives 0.19i THz, and a supercell that holds that wave vector gives 0.30 THz. So that mode is an artefact of the interpolation.
The potential has no spins, so magnetic order, its heat capacity and its coupling to the lattice are left out.
In S97 53% of the rms force at 600 K isn't harmonic, so its values at that temperature and above are rough.
For Hg in S97 51% of the rms force isn't harmonic at 300 K, so that element's motion is rough from there.
No separate long-range electric term is added to the phonons, so the splitting of longitudinal from transverse optical modes is missing at Γ and rough near it.
Values above room temperature assume that the phase survives.

Wall time and hardware
The relaxation and the phonons at rest, under strain and at each volume, with their tests, in the learned potential, for S97 (56 atoms in the cell): 27 s on one H100 and 20 CPU cores, both shared with up to five other calculations.
